# A search for the first reaction for S38: Ag4B2OF8

Its self-consistent runs, the preliminary ones and those for corrections included. Energies and band edges depend on the cutoff and k-points, and different programs and functionals share no zero
| Program | Functional | Cutoff (eV) | Cell | Å³/atom | k-points | Energy (eV) | Pressure (GPa) | Largest force (eV/Å) |
| --- | --- | --- | --- | --- | --- | --- | --- | --- |
| VASP | r2scan+rvv10 (spin) | 500 | Ag2F1 | 14.834 | 24 | −42.90805 |  | 0.1391 |
| VASP | r2scan+rvv10 | 600 | Ag2F1 | 14.563 | 28 | −42.88066 | 0.032 | 0.0129 |
| VASP | r2scan+rvv10 (spin) | 500 | Ag2F1 | 14.563 | 69 | −42.87838 |  | 0.0071 |
| VASP | r2scan+rvv10 | 500 | Ag2F1 | 14.563 | 69 | −42.87837 |  | 0.0102 |
| VASP | r2scan+rvv10 (spin) | 500 | Ag2F1 | 14.563 | 69 | −42.87837 |  | 0.0152 |
| VASP | r2scan+rvv10 (spin) | 500 | Ag4F2 | 14.563 | 92 | −85.75259 |  | 0.0108 |
| VASP | r2scan+rvv10 | 600 | Ag2F1 | 14.563 | 303 | −42.91054 | −0.033 | 0.0083 |
| VASP | r2scan+rvv10 (spin) | 500 | Ag4O4 | 13.552 | 18 | −99.57934 |  | 0.1103 |
| VASP | r2scan+rvv10 | 600 | Ag4O4 | 13.213 | 18 | −99.66034 | 0.028 | 0.0141 |
| VASP | r2scan+rvv10 | 600 | Ag4O4 | 13.213 | 82 | −99.67556 | 0.003 | 0.0161 |
| VASP | r2scan+rvv10 | 600 | Ag4O4 | 13.213 | 56 | −99.67621 | −0.004 | 0.0181 |
| VASP | r2scan+rvv10 (spin) | 500 | Ag4B4F16 | 11.825 | 10 | −209.75626 |  | 0.1112 |
| VASP | r2scan+rvv10 | 600 | Ag4B4F16 | 11.425 | 6 | −209.84286 | −0.030 | 0.0117 |
| VASP | r2scan+rvv10 | 600 | Ag4B4F16 | 11.425 | 24 | −209.84324 | −0.037 | 0.0128 |
| VASP | r2scan+rvv10 (spin) | 500 | Ag6B12O24 | 9.866 | 8 | −419.52337 |  | 0.3338 |
| VASP | r2scan+rvv10 (spin) | 600 | Ag6B12O24 | 9.762 | 8 | −419.65868 | 0.038 | 0.0097 |
| VASP | r2scan+rvv10 (spin) | 600 | Ag6B12O24 | 9.762 | 21 | −419.65899 | 0.009 | 0.0100 |
| VASP | r2scan+rvv10 | 500 | Ag6B12O24 | 9.762 | 8 | −418.48163 |  | 0.2066 |
| VASP | r2scan+rvv10 (spin) | 500 | Ag6B12O24 | 9.762 | 8 | −419.57639 |  | 0.0138 |
| VASP | r2scan+rvv10 (spin) | 500 | Ag6B12O24 | 9.762 | 8 | −419.55641 |  | 0.0181 |
| VASP | r2scan+rvv10 (spin) | 500 | Ag6B12O24 | 9.762 | 10 | −419.63341 |  | 0.0546 |
| VASP | r2scan+rvv10 (spin) | 600 | Ag6B12O24 | 9.762 | 12 | −419.71757 | −0.011 | 0.0532 |
| VASP | r2scan+rvv10 (spin) | 500 | Ag5F4 | 14.809 | 14 | −114.54464 |  | 0.1505 |
| VASP | r2scan+rvv10 | 600 | Ag5F4 | 14.059 | 25 | −114.72611 | 0.001 | 0.0154 |
| VASP | r2scan+rvv10 (spin) | 500 | Ag5F4 | 14.059 | 58 | −114.65051 |  | 0.0233 |
| VASP | r2scan+rvv10 | 500 | Ag5F4 | 14.059 | 58 | −114.65052 |  | 0.0190 |
| VASP | r2scan+rvv10 (spin) | 500 | Ag5F4 | 14.059 | 58 | −114.65051 |  | 0.0199 |
| VASP | r2scan+rvv10 (spin) | 500 | Ag5F4 | 14.059 | 58 | −114.65052 |  | 0.0220 |
| VASP | r2scan+rvv10 (spin) | 500 | Ag5F4 | 14.059 | 58 | −114.65053 |  | 0.0207 |
| VASP | r2scan+rvv10 (spin) | 500 | Ag10F8 | 14.059 | 62 | −229.32188 |  | 0.0285 |
| VASP | r2scan+rvv10 | 500 | Ag5F4 | 14.059 | 69 | −114.66126 |  | 0.0291 |
| VASP | r2scan+rvv10 (spin) | 500 | Ag5F4 | 14.059 | 58 | −114.65051 |  | 0.0213 |
| VASP | r2scan+rvv10 | 600 | Ag5F4 | 14.059 | 111 | −114.73231 | −0.037 | 0.0230 |
| VASP | r2scan+rvv10 (spin) | 500 | Ag12B12O12F24 | 11.989 | 6 | −581.14119 |  | 0.1477 |
| VASP | r2scan+rvv10 | 600 | Ag12B12O12F24 | 11.343 | 5 | −581.64852 | −0.110 | 0.0361 |
| VASP | r2scan+rvv10 | 600 | Ag12B12O12F24 | 11.343 | 13 | −581.65149 | −0.009 | 0.0353 |
| VASP | r2scan+rvv10 | 600 | O1H2 | 650.000 | 1 | −15.06425 | −0.002 | 0.0013 |
| VASP | r2scan+rvv10 | 600 | O1H2 | 650.000 | 1 | −15.06427 | −0.002 | 0.0012 |
| VASP | r2scan+rvv10 (spin) | 500 | H24O12 | 7.553 | 6 | −189.25167 |  | 0.1471 |
| VASP | r2scan+rvv10 | 600 | H24O12 | 7.623 | 6 | −189.36414 | 0.038 | 0.0126 |
| VASP | r2scan+rvv10 | 600 | H24O12 | 7.623 | 16 | −189.36403 | −0.232 | 0.0126 |
| VASP | r2scan+rvv10 (spin) | 500 | H24O12 | 7.799 | 6 | −189.14530 |  | 0.1302 |
| VASP | r2scan+rvv10 | 600 | H24O12 | 7.701 | 6 | −189.29031 | 0.011 | 0.0062 |
| VASP | r2scan+rvv10 | 600 | H24O12 | 7.701 | 18 | −189.29003 | −0.193 | 0.0065 |
| VASP | r2scan+rvv10 (spin) | 500 | H8O4 | 6.227 | 12 | −63.04217 |  | 0.1829 |
| VASP | r2scan+rvv10 | 600 | H8O4 | 6.064 | 12 | −63.09340 | 0.126 | 0.0226 |
| VASP | r2scan+rvv10 | 600 | H8O4 | 6.064 | 40 | −63.09294 | −0.169 | 0.0225 |
| VASP | r2scan+rvv10 (spin) | 500 | B4H16O8F12 | 9.009 | 8 | −240.37721 |  | 0.2034 |
| VASP | r2scan+rvv10 | 600 | B4H16O8F12 | 8.161 | 6 | −240.63615 | −0.143 | 0.0188 |
| VASP | r2scan+rvv10 | 600 | B4H16O8F12 | 8.161 | 25 | −240.63781 | −0.261 | 0.0204 |
